# Ordering by a cluster expansion and Monte Carlo: Sr3Y13Al4

DFT here is VASP in r²SCAN+rVV10.

## The cells

The lattice of Sr3Y13Al4 (F1), in its primitive cell (Å, degrees and fractional coordinates), with the shared sites' fillings Sr 0.188, Y 0.812
C2/m; a 3.781, b 6.585, c 25.878, α 94.5, β 90.0, γ 106.7
Al 0.895 0.790 0.906
Sr/Y 0.563 0.126 0.864
Sr/Y 0.500 0.000 0.000
Sr/Y 0.225 0.450 0.946
Al 0.105 0.210 0.094
Sr/Y 0.775 0.550 0.054
Sr/Y 0.710 0.420 0.189
Sr/Y 0.437 0.874 0.136
Al 0.312 0.625 0.281
Sr/Y 0.988 0.976 0.244
Sr/Y 0.921 0.842 0.375
Sr/Y 0.212 0.425 0.441
Sr/Y 0.500 0.000 0.500
Sr/Y 0.650 0.300 0.328
Sr/Y 0.079 0.158 0.625
Sr/Y 0.788 0.575 0.559
Sr/Y 0.350 0.700 0.672
Sr/Y 0.012 0.024 0.756
Sr/Y 0.290 0.580 0.811
Al 0.688 0.375 0.719

The last line of VASP's OSZICAR on the fine mesh, in eV for the primitive cell
F1-1, 20 atoms: 1 F= -.34898749E+03 E0= -.34893328E+03  d E =-.108413E+00
F1-6, 60 atoms: 1 F= -.10467501E+04 E0= -.10466006E+04  d E =-.299112E+00
F1-23, 60 atoms: 1 F= -.10463798E+04 E0= -.10462223E+04  d E =-.314898E+00
F1-90, 60 atoms: 1 F= -.10460810E+04 E0= -.10459244E+04  d E =-.313230E+00
O5, 20 atoms: 1 F= -.34862371E+03 E0= -.34856669E+03  d E =-.114033E+00
O6, 20 atoms: 1 F= -.34846240E+03 E0= -.34841304E+03  d E =-.987081E-01
O7, 20 atoms: 1 F= -.34846698E+03 E0= -.34841034E+03  d E =-.113277E+00
O8, 20 atoms: 1 F= -.34843789E+03 E0= -.34838158E+03  d E =-.112606E+00
O9, 20 atoms: 1 F= -.34842351E+03 E0= -.34836243E+03  d E =-.122142E+00
O10, 20 atoms: 1 F= -.34821696E+03 E0= -.34815748E+03  d E =-.118953E+00
O11, 20 atoms: 1 F= -.34817141E+03 E0= -.34811576E+03  d E =-.111299E+00
O12, 20 atoms: 1 F= -.34814404E+03 E0= -.34808997E+03  d E =-.108139E+00
O13, 20 atoms: 1 F= -.34814063E+03 E0= -.34808584E+03  d E =-.109577E+00
O14, 20 atoms: 1 F= -.34814270E+03 E0= -.34808218E+03  d E =-.121030E+00
O15, 20 atoms: 1 F= -.34804020E+03 E0= -.34798035E+03  d E =-.119689E+00
O16, 20 atoms: 1 F= -.34800539E+03 E0= -.34795156E+03  d E =-.107653E+00
O17, 20 atoms: 1 F= -.34799774E+03 E0= -.34793942E+03  d E =-.116646E+00
O18, 20 atoms: 1 F= -.34798572E+03 E0= -.34793049E+03  d E =-.110460E+00
O19, 20 atoms: 1 F= -.34798214E+03 E0= -.34792984E+03  d E =-.104594E+00
O20, 20 atoms: 1 F= -.34797611E+03 E0= -.34791502E+03  d E =-.122171E+00
O21, 20 atoms: 1 F= -.34790961E+03 E0= -.34784505E+03  d E =-.129119E+00
O22, 40 atoms: 1 F= -.69577283E+03 E0= -.69567360E+03  d E =-.198468E+00
O23, 20 atoms: 1 F= -.34781538E+03 E0= -.34776246E+03  d E =-.105844E+00
O24, 20 atoms: 1 F= -.34769563E+03 E0= -.34763476E+03  d E =-.121738E+00
F1-SQS, 60 atoms: 1 F= -.10419519E+04 E0= -.10417852E+04  d E =-.333558E+00

Orderings in DFT, in meV per atom from the lowest. Those without an earlier name are named O with their rank
| Ordering | Atoms | Space group | Volume (Å³/atom) | Gap in r²SCAN+rVV10 (eV) | DFT | Predicted with it left out |
| --- | --- | --- | --- | --- | --- | --- |
| F1-1 | 20 | C2/m | 31.75 | 0.000 | 0.00 | −0.99 |
| F1-6 | 60 | P1 | 31.75 | 0.000 | 3.32 | 3.31 |
| F1-23 | 60 | P1 | 31.65 | 0.000 | 9.63 | 10.75 |
| F1-90 | 60 | P1 | 31.71 | 0.000 | 14.59 | 13.76 |
| O5 | 20 | P1 | 31.60 | 0.000 | 18.33 | 18.51 |
| O6 | 20 | Cm | 31.40 | 0.000 | 26.01 | 26.92 |
| O7 | 20 | Cm | 31.65 | 0.000 | 26.15 | 25.43 |
| O8 | 20 | Cm | 31.58 | 0.000 | 27.58 | 26.11 |
| O9 | 20 | Cm | 31.64 | 0.000 | 28.54 | 29.15 |
| O10 | 20 | Cm | 31.51 | 0.000 | 38.79 | 37.52 |
| O11 | 20 | P1 | 31.44 | 0.000 | 40.88 | 40.77 |
| O12 | 20 | Cm | 31.45 | 0.000 | 42.17 | 40.13 |
| O13 | 20 | P1 | 31.49 | 0.000 | 42.37 | 40.02 |
| O14 | 20 | Cm | 31.42 | 0.000 | 42.55 | 41.35 |
| O15 | 20 | C2/m | 31.51 | 0.000 | 47.65 | 47.86 |
| O16 | 20 | Cm | 31.24 | 0.000 | 49.09 | 47.66 |
| O17 | 20 | Cm | 31.37 | 0.000 | 49.69 | 48.79 |
| O18 | 20 | C2/m | 31.41 | 0.000 | 50.14 | 48.94 |
| O19 | 20 | Cm | 31.39 | 0.000 | 50.17 | 51.62 |
| O20 | 20 | Cm | 31.33 | 0.000 | 50.91 | 49.26 |
| O21 | 20 | Cm | 31.49 | 0.000 | 54.41 | 54.14 |
| O22 | 40 | P1 | 31.26 | 0.000 | 54.82 | 55.97 |
| O23 | 20 | Cm | 31.45 | 0.000 | 58.54 | 61.31 |
| O24 | 20 | Cm | 31.39 | 0.000 | 64.93 | 65.91 |
| F1-SQS | 60 | P1 | 31.13 | 0.000 | 83.58 | 80.68 |

## The lowest new orderings as DFT relaxed them

O5: a 3.783, b 6.593, c 26.596, α 95.7, β 90.0, γ 106.7
Al 0.891 0.779 0.910
Y 0.558 0.113 0.871
Y 0.500 0.997 0.999
Y 0.223 0.443 0.948
Al 0.108 0.214 0.088
Y 0.777 0.551 0.050
Y 0.717 0.433 0.177
Y 0.442 0.882 0.129
Al 0.326 0.652 0.261
Y 0.003 0.006 0.232
Sr 0.940 0.879 0.362
Y 0.218 0.439 0.429
Sr 0.504 0.006 0.502
Y 0.674 0.349 0.312
Y 0.065 0.126 0.646
Sr 0.780 0.554 0.568
Y 0.339 0.672 0.690
Y 0.002 0.999 0.768
Y 0.282 0.561 0.821
Al 0.675 0.344 0.733
Energy 18.33 meV per atom.

O6: a 3.822, b 6.563, c 26.276, α 95.1, β 90.0, γ 106.9
Al 0.893 0.783 0.915
Y 0.562 0.120 0.877
Y 0.498 0.994 0.005
Y 0.224 0.445 0.954
Al 0.105 0.208 0.095
Y 0.775 0.546 0.057
Y 0.711 0.421 0.185
Y 0.436 0.871 0.134
Al 0.317 0.633 0.274
Y 0.988 0.975 0.237
Y 0.924 0.848 0.365
Y 0.219 0.438 0.420
Y 0.519 0.038 0.477
Y 0.650 0.299 0.315
Sr 0.079 0.156 0.625
Sr 0.801 0.600 0.541
Sr 0.346 0.688 0.684
Y 0.011 0.019 0.775
Y 0.288 0.572 0.824
Al 0.675 0.346 0.738
Energy 26.01 meV per atom.

O7: a 3.781, b 6.609, c 26.543, α 94.9, β 90.0, γ 106.6
Al 0.114 0.228 0.103
Y 0.438 0.876 0.134
Sr 0.503 0.005 0.999
Y 0.768 0.536 0.055
Al 0.891 0.783 0.895
Y 0.238 0.475 0.943
Y 0.283 0.566 0.810
Y 0.568 0.135 0.865
Al 0.677 0.354 0.723
Y 0.006 0.011 0.761
Y 0.072 0.144 0.636
Y 0.776 0.551 0.576
Sr 0.493 0.986 0.506
Y 0.343 0.687 0.681
Y 0.934 0.868 0.361
Sr 0.219 0.438 0.438
Y 0.660 0.321 0.317
Y 0.999 0.998 0.238
Y 0.721 0.443 0.188
Al 0.327 0.654 0.275
Energy 26.15 meV per atom.

O8: a 3.785, b 6.585, c 26.611, α 95.9, β 90.0, γ 106.7
Al 0.890 0.777 0.909
Y 0.556 0.110 0.869
Y 0.499 0.996 0.998
Y 0.222 0.442 0.947
Al 0.109 0.215 0.086
Y 0.777 0.552 0.049
Y 0.719 0.435 0.175
Y 0.443 0.885 0.127
Al 0.328 0.655 0.261
Y 0.001 0.002 0.230
Sr 0.942 0.884 0.364
Sr 0.220 0.438 0.439
Y 0.506 0.009 0.513
Y 0.673 0.346 0.307
Y 0.060 0.117 0.642
Sr 0.784 0.564 0.573
Y 0.338 0.671 0.691
Y 0.002 1.000 0.767
Y 0.280 0.558 0.819
Al 0.671 0.339 0.731
Energy 27.58 meV per atom.

O9: a 3.793, b 6.599, c 26.508, α 94.9, β 90.0, γ 106.7
Al 0.112 0.224 0.094
Y 0.442 0.885 0.133
Y 0.505 0.009 0.006
Y 0.779 0.558 0.054
Al 0.897 0.795 0.921
Y 0.222 0.443 0.951
Sr 0.286 0.572 0.816
Y 0.552 0.104 0.873
Al 0.677 0.355 0.714
Y 0.018 0.036 0.760
Y 0.072 0.143 0.631
Y 0.775 0.550 0.575
Sr 0.490 0.979 0.502
Y 0.349 0.698 0.680
Y 0.931 0.862 0.358
Sr 0.216 0.431 0.434
Y 0.658 0.316 0.313
Y 0.997 0.994 0.235
Y 0.718 0.436 0.183
Al 0.323 0.647 0.271
Energy 28.54 meV per atom.

O10: a 3.777, b 6.618, c 26.388, α 94.3, β 90.0, γ 106.6
Al 0.106 0.212 0.099
Y 0.436 0.872 0.137
Y 0.501 0.002 0.010
Y 0.774 0.549 0.059
Al 0.896 0.792 0.924
Y 0.219 0.438 0.955
Sr 0.287 0.575 0.820
Y 0.551 0.102 0.876
Al 0.682 0.363 0.720
Y 0.019 0.038 0.762
Sr 0.076 0.151 0.622
Sr 0.801 0.602 0.547
Y 0.518 0.036 0.476
Y 0.348 0.695 0.682
Y 0.920 0.841 0.366
Y 0.223 0.445 0.423
Y 0.648 0.295 0.319
Y 0.987 0.973 0.240
Y 0.710 0.420 0.188
Al 0.313 0.627 0.276
Energy 38.79 meV per atom.

O11: a 3.796, b 6.571, c 26.471, α 95.6, β 90.0, γ 106.8
Al 0.892 0.780 0.910
Y 0.563 0.123 0.875
Y 0.500 0.997 0.002
Y 0.226 0.448 0.950
Al 0.108 0.214 0.092
Y 0.776 0.549 0.053
Y 0.717 0.432 0.181
Y 0.440 0.879 0.130
Al 0.323 0.647 0.269
Y 0.996 0.992 0.234
Y 0.933 0.866 0.357
Sr 0.219 0.439 0.433
Sr 0.496 0.991 0.504
Y 0.658 0.318 0.312
Y 0.076 0.149 0.637
Y 0.781 0.555 0.572
Y 0.343 0.681 0.675
Sr 0.003 0.002 0.765
Y 0.280 0.556 0.821
Al 0.693 0.380 0.726
Energy 40.88 meV per atom.

O12: a 3.809, b 6.575, c 26.371, α 95.5, β 90.0, γ 106.8
Al 0.899 0.795 0.905
Y 0.565 0.127 0.865
Y 0.509 0.016 0.995
Y 0.228 0.453 0.940
Al 0.097 0.193 0.092
Sr 0.782 0.562 0.050
Y 0.714 0.425 0.184
Y 0.442 0.883 0.137
Al 0.318 0.637 0.273
Y 0.991 0.983 0.238
Y 0.928 0.856 0.361
Sr 0.215 0.428 0.437
Sr 0.491 0.980 0.507
Y 0.654 0.308 0.315
Y 0.077 0.149 0.637
Y 0.778 0.552 0.578
Y 0.349 0.693 0.683
Y 0.012 0.019 0.762
Y 0.291 0.577 0.813
Al 0.684 0.363 0.725
Energy 42.17 meV per atom.

O13: a 3.808, b 6.570, c 26.445, α 95.7, β 90.0, γ 106.8
Al 0.883 0.763 0.910
Sr 0.567 0.131 0.868
Y 0.500 0.996 0.002
Y 0.228 0.454 0.954
Al 0.106 0.210 0.092
Y 0.774 0.547 0.055
Y 0.714 0.429 0.182
Y 0.439 0.877 0.132
Al 0.321 0.645 0.271
Y 0.994 0.989 0.235
Y 0.931 0.865 0.358
Sr 0.218 0.439 0.435
Sr 0.497 0.991 0.504
Y 0.656 0.315 0.313
Y 0.076 0.146 0.636
Y 0.784 0.559 0.575
Y 0.347 0.687 0.681
Y 0.008 0.010 0.758
Y 0.294 0.583 0.813
Al 0.684 0.362 0.725
Energy 42.37 meV per atom.

O14: a 3.740, b 6.658, c 26.394, α 94.9, β 90.0, γ 106.3
Al 0.894 0.786 0.920
Y 0.548 0.094 0.870
Y 0.503 0.003 0.005
Y 0.218 0.433 0.949
Al 0.110 0.218 0.094
Y 0.778 0.553 0.053
Y 0.717 0.433 0.182
Y 0.442 0.882 0.134
Al 0.326 0.649 0.266
Y 0.004 0.007 0.238
Sr 0.938 0.875 0.367
Y 0.218 0.435 0.441
Sr 0.494 0.986 0.504
Y 0.675 0.350 0.320
Y 0.070 0.137 0.630
Y 0.772 0.540 0.564
Y 0.343 0.683 0.674
Y 0.013 0.023 0.757
Sr 0.283 0.563 0.815
Al 0.677 0.350 0.714
Energy 42.55 meV per atom.

O15: a 3.776, b 6.623, c 26.420, α 95.5, β 90.0, γ 106.5
Al 0.888 0.773 0.895
Y 0.563 0.122 0.864
Sr 0.501 1.000 1.000
Y 0.234 0.466 0.943
Al 0.114 0.227 0.104
Y 0.768 0.534 0.057
Y 0.723 0.445 0.190
Y 0.440 0.878 0.135
Al 0.331 0.662 0.278
Y 0.999 0.999 0.240
Y 0.941 0.881 0.366
Sr 0.220 0.439 0.434
Y 0.501 0.000 0.500
Y 0.662 0.325 0.317
Y 0.061 0.119 0.633
Sr 0.782 0.561 0.566
Y 0.340 0.675 0.683
Y 0.003 0.001 0.760
Y 0.279 0.554 0.810
Al 0.671 0.337 0.721
Energy 47.65 meV per atom.

O16: a 3.791, b 6.622, c 26.046, α 94.0, β 90.0, γ 106.6
Al 0.894 0.786 0.890
Y 0.570 0.139 0.859
Sr 0.502 0.001 0.996
Y 0.237 0.474 0.938
Al 0.107 0.214 0.103
Y 0.762 0.524 0.053
Y 0.712 0.422 0.188
Y 0.430 0.859 0.131
Al 0.323 0.646 0.273
Y 0.988 0.974 0.234
Sr 0.917 0.830 0.383
Y 0.202 0.401 0.464
Y 0.495 0.984 0.511
Sr 0.653 0.305 0.331
Y 0.085 0.165 0.626
Y 0.795 0.589 0.568
Y 0.357 0.710 0.675
Y 0.016 0.029 0.755
Y 0.290 0.576 0.804
Al 0.687 0.371 0.716
Energy 49.09 meV per atom.

O17: a 3.785, b 6.595, c 26.338, α 94.9, β 90.0, γ 106.7
Al 0.897 0.792 0.903
Y 0.566 0.129 0.864
Y 0.504 0.004 0.993
Y 0.228 0.455 0.942
Al 0.108 0.215 0.084
Y 0.777 0.552 0.045
Y 0.718 0.435 0.174
Y 0.438 0.874 0.121
Al 0.299 0.598 0.266
Sr 0.996 0.993 0.235
Sr 0.929 0.856 0.375
Sr 0.205 0.406 0.456
Y 0.484 0.965 0.522
Y 0.668 0.336 0.325
Y 0.078 0.154 0.634
Y 0.782 0.560 0.578
Y 0.352 0.701 0.683
Y 0.014 0.026 0.761
Y 0.291 0.579 0.813
Al 0.686 0.369 0.724
Energy 49.69 meV per atom.

O18: a 3.738, b 6.679, c 26.274, α 93.8, β 90.0, γ 106.3
Al 0.896 0.788 0.895
Y 0.571 0.140 0.863
Sr 0.501 0.000 1.000
Y 0.238 0.475 0.943
Al 0.107 0.212 0.104
Y 0.764 0.526 0.057
Y 0.712 0.422 0.189
Y 0.431 0.860 0.137
Al 0.316 0.631 0.273
Y 0.994 0.987 0.242
Sr 0.925 0.849 0.375
Y 0.204 0.406 0.446
Y 0.501 0.999 0.500
Y 0.663 0.325 0.325
Sr 0.077 0.151 0.625
Y 0.798 0.593 0.554
Y 0.339 0.674 0.674
Y 0.008 0.013 0.757
Y 0.291 0.579 0.810
Al 0.686 0.369 0.727
Energy 50.14 meV per atom.

O19: a 3.778, b 6.607, c 26.343, α 94.7, β 90.0, γ 106.6
Al 0.101 0.201 0.112
Y 0.436 0.872 0.149
Sr 0.505 0.010 0.995
Sr 0.770 0.540 0.057
Al 0.895 0.791 0.889
Y 0.238 0.476 0.932
Y 0.288 0.577 0.802
Y 0.569 0.138 0.857
Al 0.684 0.368 0.716
Y 0.011 0.022 0.753
Y 0.078 0.157 0.629
Y 0.778 0.557 0.563
Sr 0.501 0.002 0.501
Y 0.349 0.698 0.671
Y 0.923 0.845 0.373
Y 0.223 0.447 0.439
Y 0.653 0.306 0.331
Y 0.992 0.983 0.250
Y 0.714 0.427 0.198
Al 0.317 0.634 0.285
Energy 50.17 meV per atom.

O20: a 3.768, b 6.605, c 26.361, α 94.6, β 90.0, γ 106.6
Al 0.896 0.789 0.899
Y 0.566 0.129 0.861
Y 0.501 1.000 0.989
Y 0.228 0.454 0.939
Al 0.106 0.211 0.076
Y 0.780 0.558 0.043
Sr 0.716 0.431 0.181
Y 0.448 0.894 0.119
Al 0.299 0.597 0.294
Sr 0.984 0.966 0.246
Y 0.917 0.830 0.379
Y 0.228 0.453 0.449
Sr 0.505 0.007 0.506
Y 0.648 0.294 0.344
Y 0.081 0.159 0.635
Y 0.783 0.563 0.570
Y 0.350 0.698 0.678
Y 0.011 0.020 0.758
Y 0.290 0.577 0.810
Al 0.686 0.369 0.722
Energy 50.91 meV per atom.

## Every temperature

Canonical Monte Carlo (mchammer), cooling 16 boxes of 12×6×2 cells with 2304 shared sites, for about 124 kept sweeps at each temperature. Energies are from the lowest ordering in DFT, and ± is the standard error over the boxes. Vibrations are left out. The random limit has 77.44 meV per atom (its height over that ordering's fitted energy varies by ± 1.53 over refits), and an entropy of 0.3861 k per atom, from which the rest is integrated. Its error grows on cooling, and can take it below zero
| T (K) | Energy (meV/atom) | Heat capacity (k per shared site) | Entropy (k/atom) | Free energy (meV/atom) |
| --- | --- | --- | --- | --- |
| 40000 | 75.79 ± 0.05 | 0.001 ± 0.000 | 0.3858 | −1254.12 |
| 16000 | 72.95 ± 0.05 | 0.005 ± 0.000 | 0.3844 | −457.03 |
| 9000 | 68.38 ± 0.05 | 0.018 ± 0.001 | 0.3798 | −226.16 |
| 6000 | 62.32 ± 0.06 | 0.052 ± 0.002 | 0.3700 | −128.99 |
| 4000 | 49.83 ± 0.06 | 0.149 ± 0.006 | 0.3398 | −67.31 |
| 3131 | 37.87 ± 0.06 | 0.246 ± 0.007 | 0.3003 | −43.16 |
| 3000 | 35.43 ± 0.06 | 0.266 ± 0.007 | 0.2911 | −39.82 |
| 2890 | 33.35 ± 0.04 | 0.273 ± 0.004 | 0.2829 | −37.10 |
| 2770 | 30.87 ± 0.06 | 0.281 ± 0.006 | 0.2727 | −34.22 |
| 2650 | 28.60 ± 0.04 | 0.302 ± 0.009 | 0.2630 | −31.45 |
| 2529 | 26.13 ± 0.05 | 0.300 ± 0.005 | 0.2519 | −28.77 |
| 2400 | 23.37 ± 0.03 | 0.305 ± 0.006 | 0.2389 | −26.04 |
| 2288 | 21.07 ± 0.02 | 0.300 ± 0.005 | 0.2275 | −23.78 |
| 2168 | 18.71 ± 0.03 | 0.297 ± 0.009 | 0.2152 | −21.49 |
| 2047 | 16.40 ± 0.04 | 0.274 ± 0.008 | 0.2025 | −19.31 |
| 2000 | 15.44 ± 0.02 | 0.258 ± 0.007 | 0.1970 | −18.51 |
| 1927 | 14.21 ± 0.03 | 0.236 ± 0.005 | 0.1897 | −17.29 |
| 1700 | 10.54 ± 0.05 | 0.200 ± 0.008 | 0.1661 | −13.79 |
| 1450 | 7.40 ± 0.03 | 0.171 ± 0.008 | 0.1428 | −10.45 |
| 1200 | 4.99 ± 0.03 | 0.114 ± 0.006 | 0.1215 | −7.58 |
| 1050 | 3.96 ± 0.02 | 0.094 ± 0.008 | 0.1108 | −6.07 |
| 900 | 3.04 ± 0.03 | 0.080 ± 0.005 | 0.0999 | −4.70 |
| 780 | 2.36 ± 0.04 | 0.073 ± 0.005 | 0.0904 | −3.72 |
| 680 | 1.73 ± 0.06 | 0.069 ± 0.004 | 0.0804 | −2.98 |
| 600 | 1.12 ± 0.05 | 0.068 ± 0.008 | 0.0693 | −2.46 |
| 520 | 0.63 ± 0.04 | 0.071 ± 0.008 | 0.0590 | −2.01 |
| 450 | 0.18 ± 0.04 | 0.060 ± 0.010 | 0.0482 | −1.69 |
| 390 | −0.18 ± 0.03 | 0.042 ± 0.003 | 0.0382 | −1.46 |
| 340 | −0.50 ± 0.03 | 0.047 ± 0.007 | 0.0279 | −1.32 |
| 300 | −0.74 ± 0.03 | 0.025 ± 0.005 | 0.0191 | −1.24 |
| 260 | −0.89 ± 0.03 | 0.012 ± 0.002 | 0.0132 | −1.18 |
| 225 | −0.96 ± 0.03 | 0.010 ± 0.002 | 0.0098 | −1.15 |
| 195 | −1.00 ± 0.02 | 0.006 ± 0.001 | 0.0075 | −1.12 |
| 170 | −1.03 ± 0.03 | 0.003 ± 0.001 | 0.0057 | −1.11 |
| 145 | −1.04 ± 0.03 | 0.003 ± 0.001 | 0.0050 | −1.10 |
| 125 | −1.05 ± 0.02 | 0.004 ± 0.001 | 0.0040 | −1.09 |
| 105 | −1.06 ± 0.02 | 0.003 ± 0.001 | 0.0030 | −1.08 |
| 90 | −1.06 ± 0.02 | 0.001 ± 0.000 | 0.0022 | −1.08 |
| 75 | −1.07 ± 0.02 | 0.005 ± 0.003 | 0.0012 | −1.08 |
| 62 | −1.08 ± 0.02 | 0.000 ± 0.000 | 0.0005 | −1.08 |
| 50 | −1.08 ± 0.02 | 0.000 ± 0.000 | 0.0002 | −1.08 |
| 40 | −1.08 ± 0.02 | 0.000 ± 0.000 | 0.0000 | −1.08 |

Order of Sr/Y in those boxes. α is the Warren–Cowley parameter of a shell, with its number of neighbours: negative where unlike neighbours are commoner than by chance. The strongest wave's share of the occupations' variance, and the correlation beyond a quarter of the box along each axis (a root mean square), are near 0 without long-range order. Both leave out the order that comes from each element's preference for kinds of site, which the next table has, so they are also 0 in a crystal that is fully ordered in that way
| T (K) | α at 3.67 Å (10.2) | α at 3.93 Å (0.25) | α at 4.94 Å (0.75) | α at 5.29 Å (6.5) | α at 5.64 Å (0.25) | Strongest wave | Far along a | Far along b | Far along c |
| --- | --- | --- | --- | --- | --- | --- | --- | --- | --- |
| 40000 | 0.003 | −0.033 | 0.006 | 0.001 | −0.001 | 0.024 | 0.02 | 0.02 | 0.03 |
| 16000 | 0.010 | −0.093 | 0.036 | −0.001 | −0.017 | 0.024 | 0.02 | 0.02 | 0.02 |
| 9000 | 0.021 | −0.180 | 0.053 | 0.006 | −0.049 | 0.023 | 0.02 | 0.02 | 0.02 |
| 6000 | 0.044 | −0.252 | 0.076 | 0.023 | −0.112 | 0.024 | 0.02 | 0.02 | 0.03 |
| 4000 | 0.108 | −0.375 | 0.096 | 0.093 | −0.290 | 0.023 | 0.02 | 0.02 | 0.02 |
| 3131 | 0.187 | −0.446 | 0.098 | 0.183 | −0.519 | 0.023 | 0.02 | 0.02 | 0.02 |
| 3000 | 0.206 | −0.461 | 0.099 | 0.204 | −0.573 | 0.022 | 0.02 | 0.02 | 0.02 |
| 2890 | 0.222 | −0.467 | 0.098 | 0.223 | −0.613 | 0.022 | 0.02 | 0.02 | 0.02 |
| 2770 | 0.239 | −0.474 | 0.094 | 0.244 | −0.666 | 0.022 | 0.02 | 0.02 | 0.02 |
| 2650 | 0.257 | −0.489 | 0.092 | 0.265 | −0.718 | 0.021 | 0.02 | 0.02 | 0.02 |
| 2529 | 0.277 | −0.504 | 0.085 | 0.289 | −0.773 | 0.021 | 0.02 | 0.02 | 0.02 |
| 2400 | 0.299 | −0.514 | 0.080 | 0.315 | −0.834 | 0.021 | 0.02 | 0.02 | 0.02 |
| 2288 | 0.318 | −0.527 | 0.074 | 0.339 | −0.894 | 0.020 | 0.02 | 0.02 | 0.02 |
| 2168 | 0.338 | −0.535 | 0.066 | 0.362 | −0.951 | 0.020 | 0.02 | 0.02 | 0.02 |
| 2047 | 0.358 | −0.547 | 0.060 | 0.387 | −1.011 | 0.019 | 0.02 | 0.02 | 0.02 |
| 2000 | 0.365 | −0.557 | 0.053 | 0.397 | −1.037 | 0.019 | 0.02 | 0.02 | 0.02 |
| 1927 | 0.376 | −0.564 | 0.049 | 0.410 | −1.072 | 0.019 | 0.02 | 0.02 | 0.02 |
| 1700 | 0.408 | −0.604 | 0.026 | 0.454 | −1.181 | 0.018 | 0.02 | 0.02 | 0.02 |
| 1450 | 0.436 | −0.650 | 0.006 | 0.490 | −1.289 | 0.017 | 0.02 | 0.02 | 0.02 |
| 1200 | 0.458 | −0.713 | −0.015 | 0.522 | −1.384 | 0.017 | 0.02 | 0.02 | 0.02 |
| 1050 | 0.470 | −0.739 | −0.019 | 0.536 | −1.439 | 0.018 | 0.02 | 0.02 | 0.02 |
| 900 | 0.483 | −0.767 | −0.021 | 0.550 | −1.488 | 0.020 | 0.02 | 0.02 | 0.02 |
| 780 | 0.497 | −0.789 | −0.011 | 0.561 | −1.532 | 0.022 | 0.02 | 0.03 | 0.02 |
| 680 | 0.515 | −0.763 | 0.012 | 0.571 | −1.553 | 0.029 | 0.02 | 0.04 | 0.02 |
| 600 | 0.537 | −0.681 | 0.044 | 0.580 | −1.555 | 0.040 | 0.03 | 0.07 | 0.03 |
| 520 | 0.555 | −0.597 | 0.074 | 0.586 | −1.548 | 0.052 | 0.04 | 0.12 | 0.05 |
| 450 | 0.571 | −0.524 | 0.096 | 0.591 | −1.535 | 0.063 | 0.05 | 0.16 | 0.06 |
| 390 | 0.581 | −0.473 | 0.109 | 0.593 | −1.524 | 0.070 | 0.07 | 0.19 | 0.06 |
| 340 | 0.591 | −0.409 | 0.121 | 0.595 | −1.505 | 0.075 | 0.09 | 0.21 | 0.08 |
| 300 | 0.596 | −0.376 | 0.127 | 0.595 | −1.493 | 0.079 | 0.10 | 0.23 | 0.08 |
| 260 | 0.600 | −0.346 | 0.130 | 0.596 | −1.481 | 0.083 | 0.12 | 0.24 | 0.09 |
| 225 | 0.602 | −0.327 | 0.133 | 0.597 | −1.474 | 0.087 | 0.12 | 0.25 | 0.09 |
| 195 | 0.603 | −0.321 | 0.134 | 0.596 | −1.471 | 0.088 | 0.12 | 0.25 | 0.10 |
| 170 | 0.604 | −0.311 | 0.134 | 0.597 | −1.466 | 0.089 | 0.13 | 0.26 | 0.10 |
| 145 | 0.604 | −0.310 | 0.135 | 0.597 | −1.467 | 0.091 | 0.13 | 0.26 | 0.10 |
| 125 | 0.605 | −0.309 | 0.135 | 0.597 | −1.467 | 0.091 | 0.13 | 0.26 | 0.10 |
| 105 | 0.605 | −0.302 | 0.134 | 0.597 | −1.463 | 0.091 | 0.13 | 0.26 | 0.10 |
| 90 | 0.605 | −0.301 | 0.135 | 0.597 | −1.463 | 0.091 | 0.13 | 0.26 | 0.10 |
| 75 | 0.605 | −0.302 | 0.135 | 0.597 | −1.463 | 0.091 | 0.13 | 0.26 | 0.10 |
| 62 | 0.606 | −0.297 | 0.135 | 0.597 | −1.461 | 0.092 | 0.13 | 0.26 | 0.10 |
| 50 | 0.606 | −0.294 | 0.136 | 0.597 | −1.460 | 0.092 | 0.13 | 0.26 | 0.10 |
| 40 | 0.606 | −0.295 | 0.136 | 0.597 | −1.461 | 0.092 | 0.13 | 0.26 | 0.10 |

The three sizes side by side, as 4×4×1 / 12×4×1 / 12×6×2 cells, with about 2667 / 658 / 124 kept sweeps at each temperature. A larger box whose energy stays above a smaller one's may have fallen out of equilibrium, and its entropy is then too high
| T (K) | Energy (meV/atom) | Heat capacity (k per shared site) | Strongest wave of Sr/Y |
| --- | --- | --- | --- |
| 40000 | 76.01 / 75.83 / 75.79 | 0.00 / 0.00 / 0.00 | 0.17 / 0.06 / 0.02 |
| 16000 | 73.09 / 72.89 / 72.95 | 0.00 / 0.00 / 0.01 | 0.17 / 0.06 / 0.02 |
| 9000 | 68.60 / 68.52 / 68.38 | 0.02 / 0.02 / 0.02 | 0.17 / 0.06 / 0.02 |
| 6000 | 62.42 / 62.31 / 62.32 | 0.05 / 0.05 / 0.05 | 0.16 / 0.06 / 0.02 |
| 4000 | 50.06 / 50.04 / 49.83 | 0.15 / 0.15 / 0.15 | 0.16 / 0.06 / 0.02 |
| 3131 | 37.85 / 37.90 / 37.87 | 0.26 / 0.25 / 0.25 | 0.15 / 0.06 / 0.02 |
| 3000 | 35.47 / 35.46 / 35.43 | 0.27 / 0.26 / 0.27 | 0.14 / 0.06 / 0.02 |
| 2890 | 33.22 / 33.36 / 33.35 | 0.29 / 0.29 / 0.27 | 0.14 / 0.06 / 0.02 |
| 2770 | 30.90 / 31.02 / 30.87 | 0.29 / 0.29 / 0.28 | 0.14 / 0.06 / 0.02 |
| 2650 | 28.59 / 28.57 / 28.60 | 0.31 / 0.30 / 0.30 | 0.13 / 0.05 / 0.02 |
| 2529 | 25.87 / 26.08 / 26.13 | 0.29 / 0.30 / 0.30 | 0.13 / 0.05 / 0.02 |
| 2400 | 23.43 / 23.45 / 23.37 | 0.30 / 0.29 / 0.31 | 0.13 / 0.05 / 0.02 |
| 2288 | 21.00 / 21.08 / 21.07 | 0.30 / 0.29 / 0.30 | 0.12 / 0.05 / 0.02 |
| 2168 | 18.59 / 18.65 / 18.71 | 0.28 / 0.28 / 0.30 | 0.12 / 0.05 / 0.02 |
| 2047 | 16.28 / 16.36 / 16.40 | 0.27 / 0.27 / 0.27 | 0.11 / 0.05 / 0.02 |
| 2000 | 15.51 / 15.50 / 15.44 | 0.27 / 0.26 / 0.26 | 0.11 / 0.05 / 0.02 |
| 1927 | 14.14 / 14.22 / 14.21 | 0.26 / 0.26 / 0.24 | 0.11 / 0.05 / 0.02 |
| 1700 | 10.49 / 10.57 / 10.54 | 0.21 / 0.22 / 0.20 | 0.10 / 0.04 / 0.02 |
| 1450 | 7.28 / 7.32 / 7.40 | 0.16 / 0.16 / 0.17 | 0.09 / 0.04 / 0.02 |
| 1200 | 5.04 / 5.01 / 4.99 | 0.11 / 0.11 / 0.11 | 0.08 / 0.04 / 0.02 |
| 1050 | 4.02 / 3.98 / 3.96 | 0.09 / 0.09 / 0.09 | 0.08 / 0.04 / 0.02 |
| 900 | 3.22 / 3.17 / 3.04 | 0.07 / 0.08 / 0.08 | 0.08 / 0.04 / 0.02 |
| 780 | 2.66 / 2.60 / 2.36 | 0.06 / 0.07 / 0.07 | 0.07 / 0.04 / 0.02 |
| 680 | 2.27 / 2.10 / 1.73 | 0.06 / 0.07 / 0.07 | 0.07 / 0.04 / 0.03 |
| 600 | 1.95 / 1.72 / 1.12 | 0.06 / 0.07 / 0.07 | 0.07 / 0.05 / 0.04 |
| 520 | 1.63 / 1.22 / 0.63 | 0.06 / 0.07 / 0.07 | 0.07 / 0.06 / 0.05 |
| 450 | 1.36 / 0.85 / 0.18 | 0.06 / 0.08 / 0.06 | 0.07 / 0.08 / 0.06 |
| 390 | 1.10 / 0.56 / −0.18 | 0.07 / 0.09 / 0.04 | 0.07 / 0.08 / 0.07 |
| 340 | 0.88 / 0.25 / −0.50 | 0.06 / 0.06 / 0.05 | 0.07 / 0.10 / 0.08 |
| 300 | 0.73 / 0.01 / −0.74 | 0.05 / 0.05 / 0.03 | 0.07 / 0.10 / 0.08 |
| 260 | 0.56 / −0.16 / −0.89 | 0.06 / 0.04 / 0.01 | 0.07 / 0.11 / 0.08 |
| 225 | 0.44 / −0.25 / −0.96 | 0.06 / 0.03 / 0.01 | 0.06 / 0.11 / 0.09 |
| 195 | 0.32 / −0.36 / −1.00 | 0.04 / 0.01 / 0.01 | 0.06 / 0.11 / 0.09 |
| 170 | 0.14 / −0.39 / −1.03 | 0.02 / 0.01 / 0.00 | 0.03 / 0.11 / 0.09 |
| 145 | 0.05 / −0.42 / −1.04 | 0.00 / 0.00 / 0.00 | 0.02 / 0.11 / 0.09 |
| 125 | 0.05 / −0.43 / −1.05 | 0.00 / 0.00 / 0.00 | 0.02 / 0.11 / 0.09 |
| 105 | 0.05 / −0.43 / −1.06 | 0.00 / 0.00 / 0.00 | 0.02 / 0.11 / 0.09 |
| 90 | 0.05 / −0.43 / −1.06 | 0.00 / 0.00 / 0.00 | 0.02 / 0.11 / 0.09 |
| 75 | 0.05 / −0.44 / −1.07 | 0.00 / 0.00 / 0.00 | 0.02 / 0.11 / 0.09 |
| 62 | 0.05 / −0.44 / −1.08 | 0.00 / 0.00 / 0.00 | 0.02 / 0.11 / 0.09 |
| 50 | 0.05 / −0.44 / −1.08 | 0.00 / 0.00 / 0.00 | 0.02 / 0.11 / 0.09 |
| 40 | 0.05 / −0.44 / −1.08 | 0.00 / 0.00 / 0.00 | 0.02 / 0.11 / 0.09 |
